# Charges and bonding: NaInAgHgO2, polymorph S175

Calculated with VASP (r²SCAN+rVV10 and r²SCAN).

The nominal charges in NaInAgHgO2 are Na +1, In +1, Ag +1, Hg +1 and O -2.

Charges and bonding of NaInAgHgO2 in polymorph S175
Structure: S175 (Pm), 24 atoms
Method: Bader basins of the density in r²SCAN with rVV10, by critic2

Bader charges (e) and basin volumes (Å³), as each element's mean (± is the change with lighter settings, and at least 0.01)
Na: +0.84 ± 0.01, nominal charge +1, volume 8.4, sites from +0.82 to +0.86
In: +1.87 ± 0.01, nominal charge +1, volume 11.7, sites from +1.85 to +1.89
Ag: +0.11 ± 0.01, nominal charge +1, volume 18.9, sites from +0.03 to +0.23
Hg: -0.14 ± 0.01, nominal charge +1, volume 25.8, sites from -0.33 to +0.16
O: -1.34 ± 0.01, nominal charge -2, volume 14.2, sites from -1.39 to -1.24
Nominal charges are assumed with the formula, for every polymorph alike, and need not be this structure's oxidation states

Hirshfeld charges (e), as each element's mean
Na +0.19, In +0.49, Ag +0.02, Hg +0.06, O -0.38

Least density on the line between neighbours (e/Å³), as a mean, with their mean distance and the ELF there
In–O: 0.50 at 2.19 Å, ELF 0.17
Ag–O: 0.47 at 2.20 Å, ELF 0.13
Hg–O: 0.43 at 2.31 Å, ELF 0.15
Ag–Ag: 0.19 at 2.98 Å, ELF 0.15
Ag–Hg: 0.18 at 3.07 Å, ELF 0.14
Hg–Hg: 0.16 at 3.21 Å, ELF 0.14
Na–O: 0.13 at 2.40 Å, ELF 0.02
Na–Hg: 0.07 at 3.15 Å, ELF 0.04

Range of the smooth density's electrostatic energy at the nuclei, among each element's sites (eV; not core levels: no exchange, correlation or one-centre terms)
Na 1.18, In 1.11, Ag 0.52, Hg 0.25, O 1.12

Wall time and hardware
Rough PBE steps, only to start the orbitals (for the charges), in VASP at 600 eV, 24 atoms of S175 (Pm), 64 k-points, 164 bands: 777 s on 16 CPU cores (AMD EPYC)
r²SCAN+rVV10, self-consistent (for the charges), in VASP at 600 eV, 24 atoms of S175 (Pm), 64 k-points, 164 bands: 1354 s on 16 CPU cores (AMD EPYC)
r²SCAN+rVV10, ELF of converged orbitals (for the charges), in VASP at 600 eV, 24 atoms of S175 (Pm), 64 k-points, 164 bands: 21 s on 16 CPU cores (AMD EPYC)
Rough PBE steps, only to start the orbitals (for the charges' error bars; the 2 starts that it took to settle the electrons), in VASP at 500 eV, 24 atoms of S175 (Pm), 15 k-points, 164 bands: 185 s on 16 CPU cores (AMD EPYC)
r²SCAN, self-consistent (for the charges' error bars; the 2 passes that it took to settle the electrons), in VASP at 500 eV, 24 atoms of S175 (Pm), 15 k-points, 164 bands: 1351 s on 16 CPU cores (AMD EPYC)
Bader basins in critic2, 24 atoms of S175 (Pm), grid 54×96×360: 6.2 s with 16 CPU threads (AMD EPYC)
Hirshfeld charges in critic2, 24 atoms of S175 (Pm), grid 54×96×360: 19.6 s with 16 CPU threads (AMD EPYC)
